# A comparison of methods: Ga2Ir3Pb3O12

The nominal charges in Ga2Ir3Pb3O12 are Ga +3, Ir +4, Pb +2 and O -2.

VASP's OUTCAR for polymorph F1, relaxed in r2SCAN+D3(BJ)
  FREE ENERGIE OF THE ION-ELECTRON SYSTEM (eV)
  ---------------------------------------------------
  free  energy   TOTEN  =      -449.01470955 eV
  energy  without entropy=     -448.98744633  energy(sigma->0) =     -449.00107794
 Edisp (eV)   -2.36219
  in kB      -4.33829    -4.72776    -4.74890     0.08183     0.13988     0.09084
  external pressure =       -4.60 kB  Pullay stress =        0.00 kB
 VOLUME and BASIS-vectors are now :
 -----------------------------------------------------------------------------
  energy-cutoff  :      600.00
  volume of cell :      244.27
      direct lattice vectors                 reciprocal lattice vectors
     5.626708649  0.000000000  0.000000000     0.177723792  0.046970699  0.042077351
    -1.850043450  7.000039254 -0.000000000    -0.000000000  0.142856342  0.086555848
    -0.475201458 -3.757548901  6.201657114    -0.000000000  0.000000000  0.161247225
  length of vectors
     5.626708649  7.240387443  7.266742127     0.188580212  0.167032479  0.161247225

VASP's OUTCAR for polymorph F1, relaxed in r2SCAN+D4
  FREE ENERGIE OF THE ION-ELECTRON SYSTEM (eV)
  ---------------------------------------------------
  free  energy   TOTEN  =      -448.99054953 eV
  energy  without entropy=     -448.96348961  energy(sigma->0) =     -448.97701957
  Edisp (eV):   -2.33426
  in kB      -4.25620    -4.71438    -4.71097     0.10446     0.12777     0.07651
  external pressure =       -4.56 kB  Pullay stress =        0.00 kB
 VOLUME and BASIS-vectors are now :
 -----------------------------------------------------------------------------
  energy-cutoff  :      600.00
  volume of cell :      244.67
      direct lattice vectors                 reciprocal lattice vectors
     5.629943596 -0.000000000 -0.000000000     0.177621673  0.046811602  0.042024785
    -1.846113785  7.004883574  0.000000000     0.000000000  0.142757548  0.086508891
    -0.477049320 -3.759622670  6.204154374     0.000000000 -0.000000000  0.161182321
  length of vectors
     5.629943596  7.244068608  7.270066725     0.188432660  0.166923652  0.161182321

VASP's OUTCAR for polymorph F1, relaxed in r2SCAN+rVV10
  FREE ENERGIE OF THE ION-ELECTRON SYSTEM (eV)
  ---------------------------------------------------
  free  energy   TOTEN  =      -441.31725600 eV
  energy  without entropy=     -441.28972806  energy(sigma->0) =     -441.30349203
  in kB      -4.49120    -4.91657    -5.16098     0.24979     0.14486     0.17654
  external pressure =       -4.86 kB  Pullay stress =        0.00 kB
 VOLUME and BASIS-vectors are now :
 -----------------------------------------------------------------------------
  energy-cutoff  :      600.00
  volume of cell :      244.08
      direct lattice vectors                 reciprocal lattice vectors
     5.623590796  0.008044723  0.000843474     0.177748105  0.047461368  0.042181682
    -1.869688129  6.994247888  0.008936364    -0.000217295  0.142805744  0.086718914
    -0.465707218 -3.764560331  6.198182373    -0.000023875 -0.000212352  0.161206852
  length of vectors
     5.623596614  7.239842338  7.266791756     0.188749211  0.167073929  0.161206994

VASP's OUTCAR for polymorph S4, relaxed in r2SCAN+D3(BJ)
  FREE ENERGIE OF THE ION-ELECTRON SYSTEM (eV)
  ---------------------------------------------------
  free  energy   TOTEN  =      -897.52928485 eV
  energy  without entropy=     -897.46233165  energy(sigma->0) =     -897.49580825
 Edisp (eV)   -4.68008
  in kB      -4.67003    -4.32425    -3.78676     0.00000    -0.00000    -0.01123
  external pressure =       -4.26 kB  Pullay stress =        0.00 kB
 VOLUME and BASIS-vectors are now :
 -----------------------------------------------------------------------------
  energy-cutoff  :      600.00
  volume of cell :      493.37
      direct lattice vectors                 reciprocal lattice vectors
     0.000000000  6.613491526  0.000000000     0.047320765  0.151206061  0.002060978
    -0.307503214  0.000000000  7.060380036     0.000020698 -0.000000000  0.141636337
    10.566253242 -3.306745763 -0.001544104     0.094641529 -0.000000000  0.004121956
  length of vectors
     6.613491526  7.067073261 11.071597785     0.158451176  0.141636338  0.094731249

VASP's OUTCAR for polymorph S4, relaxed in r2SCAN+D4
  FREE ENERGIE OF THE ION-ELECTRON SYSTEM (eV)
  ---------------------------------------------------
  free  energy   TOTEN  =      -897.48291765 eV
  energy  without entropy=     -897.41601949  energy(sigma->0) =     -897.44946857
  Edisp (eV):   -4.62750
  in kB      -4.83362    -4.46392    -4.00568    -0.00000    -0.00000    -0.00032
  external pressure =       -4.43 kB  Pullay stress =        0.00 kB
 VOLUME and BASIS-vectors are now :
 -----------------------------------------------------------------------------
  energy-cutoff  :      600.00
  volume of cell :      494.07
      direct lattice vectors                 reciprocal lattice vectors
     0.000000000  6.615847229  0.000000000     0.047297449  0.151152221  0.002052989
    -0.306633179  0.000000000  7.064316608     0.000000237  0.000000000  0.141556520
    10.571395538 -3.307923614 -0.000017725     0.094594897  0.000000000  0.004105979
  length of vectors
     6.615847229  7.070968324 11.076857057     0.158392731  0.141556520  0.094683967

VASP's OUTCAR for polymorph S4, relaxed in r2SCAN+rVV10
  FREE ENERGIE OF THE ION-ELECTRON SYSTEM (eV)
  ---------------------------------------------------
  free  energy   TOTEN  =      -882.15682718 eV
  energy  without entropy=     -882.08947168  energy(sigma->0) =     -882.12314943
  in kB      -4.58066    -4.44834    -4.14947     0.00000     0.00000     0.06419
  external pressure =       -4.39 kB  Pullay stress =        0.00 kB
 VOLUME and BASIS-vectors are now :
 -----------------------------------------------------------------------------
  energy-cutoff  :      600.00
  volume of cell :      493.01
      direct lattice vectors                 reciprocal lattice vectors
    -0.000000000  6.613356329  0.000000000     0.047313826  0.151209152  0.002198324
    -0.327762530 -0.000000000  7.054329987    -0.000427719 -0.000000000  0.141737034
    10.566253936 -3.306678165  0.031885752     0.094627653  0.000000000  0.004396647
  length of vectors
     6.613356329  7.061940232 11.071624064     0.158453900  0.141737679  0.094729738

VASP's OUTCAR for polymorph F2, relaxed in r2SCAN+D3(BJ)
  FREE ENERGIE OF THE ION-ELECTRON SYSTEM (eV)
  ---------------------------------------------------
  free  energy   TOTEN  =      -897.41211405 eV
  energy  without entropy=     -897.36032528  energy(sigma->0) =     -897.38621967
 Edisp (eV)   -4.64346
  in kB      -4.58440    -4.58052    -4.55487     0.27642    -0.36870     0.06173
  external pressure =       -4.57 kB  Pullay stress =        0.00 kB
 VOLUME and BASIS-vectors are now :
 -----------------------------------------------------------------------------
  energy-cutoff  :      600.00
  volume of cell :      497.21
      direct lattice vectors                 reciprocal lattice vectors
     7.287763077  0.001233881 -0.003167082     0.137225841  0.040098986  0.037540455
    -2.191872990  7.499634148  0.001435442    -0.000013998  0.133331969  0.019735766
    -2.095210245 -1.346825986  9.097474840     0.000047774 -0.000007078  0.109930567
  length of vectors
     7.287763870  7.813374535  9.432279400     0.147811183  0.134784697  0.109930577

VASP's OUTCAR for polymorph F2, relaxed in r2SCAN+D4
  FREE ENERGIE OF THE ION-ELECTRON SYSTEM (eV)
  ---------------------------------------------------
  free  energy   TOTEN  =      -897.37535482 eV
  energy  without entropy=     -897.32332248  energy(sigma->0) =     -897.34933865
  Edisp (eV):   -4.59966
  in kB      -4.44643    -4.39959    -4.37326     0.29212    -0.38703     0.03174
  external pressure =       -4.41 kB  Pullay stress =        0.00 kB
 VOLUME and BASIS-vectors are now :
 -----------------------------------------------------------------------------
  energy-cutoff  :      600.00
  volume of cell :      498.00
      direct lattice vectors                 reciprocal lattice vectors
     7.292009785  0.002043433 -0.005736934     0.137154735  0.040067300  0.037571943
    -2.192317623  7.502975889  0.001670324    -0.000021820  0.133269681  0.019734960
    -2.099786848 -1.348355310  9.103087135     0.000086441  0.000000798  0.109872900
  length of vectors
     7.292012328  7.816706886  9.438928023     0.147744580  0.134722964  0.109872934

VASP's OUTCAR for polymorph F2, relaxed in r2SCAN+rVV10
  FREE ENERGIE OF THE ION-ELECTRON SYSTEM (eV)
  ---------------------------------------------------
  free  energy   TOTEN  =      -882.00950958 eV
  energy  without entropy=     -881.95779505  energy(sigma->0) =     -881.98365231
  in kB      -4.66753    -4.75667    -4.58354     0.20758    -0.35260     0.11653
  external pressure =       -4.67 kB  Pullay stress =        0.00 kB
 VOLUME and BASIS-vectors are now :
 -----------------------------------------------------------------------------
  energy-cutoff  :      600.00
  volume of cell :      496.86
      direct lattice vectors                 reciprocal lattice vectors
     7.284847113 -0.007238925  0.007158735     0.137273747  0.039865309  0.037761497
    -2.184838767  7.501136837  0.023459405     0.000112589  0.133282736  0.020203053
    -2.100493753 -1.375847758  9.088390948    -0.000108418 -0.000375437  0.109948585
  length of vectors
     7.284854227  7.812881967  9.428885463     0.147848757  0.134805280  0.109949279

VASP's OUTCAR for polymorph S10, relaxed in r2SCAN+D3(BJ)
  FREE ENERGIE OF THE ION-ELECTRON SYSTEM (eV)
  ---------------------------------------------------
  free  energy   TOTEN  =      -448.60680869 eV
  energy  without entropy=     -448.58442701  energy(sigma->0) =     -448.59561785
 Edisp (eV)   -2.25891
  in kB      -5.20778    -5.25684    -4.27503    -0.61965     0.33215     0.31782
  external pressure =       -4.91 kB  Pullay stress =        0.00 kB
 VOLUME and BASIS-vectors are now :
 -----------------------------------------------------------------------------
  energy-cutoff  :      600.00
  volume of cell :      254.84
      direct lattice vectors                 reciprocal lattice vectors
     3.173561823 -0.001537056  0.001699685     0.315118186  0.073523453  0.038809154
    -1.464593151  6.277600126 -0.000796162     0.000059439  0.159314607  0.033089899
    -0.955662344 -2.656734551 12.792829274    -0.000041864  0.000000146  0.078165694
  length of vectors
     3.173562651  6.446184691 13.100687380     0.325900782  0.162714747  0.078165705

VASP's OUTCAR for polymorph S10, relaxed in r2SCAN+D4
  FREE ENERGIE OF THE ION-ELECTRON SYSTEM (eV)
  ---------------------------------------------------
  free  energy   TOTEN  =      -448.60659491 eV
  energy  without entropy=     -448.58429915  energy(sigma->0) =     -448.59544703
  Edisp (eV):   -2.25530
  in kB      -5.22359    -5.20140    -4.21424    -0.63975     0.29867     0.31426
  external pressure =       -4.88 kB  Pullay stress =        0.00 kB
 VOLUME and BASIS-vectors are now :
 -----------------------------------------------------------------------------
  energy-cutoff  :      600.00
  volume of cell :      255.26
      direct lattice vectors                 reciprocal lattice vectors
     3.174421741 -0.002285414  0.001137817     0.315057048  0.073572670  0.038847621
    -1.466467671  6.280865441 -0.002035294     0.000102787  0.159248452  0.033098217
    -0.957559651 -2.660796046 12.805102802    -0.000027979  0.000018774  0.078095676
  length of vectors
     3.174422768  6.449790870 13.113634655     0.325857360  0.162651689  0.078095684

VASP's OUTCAR for polymorph S10, relaxed in r2SCAN+rVV10
  FREE ENERGIE OF THE ION-ELECTRON SYSTEM (eV)
  ---------------------------------------------------
  free  energy   TOTEN  =      -440.90522736 eV
  energy  without entropy=     -440.88241905  energy(sigma->0) =     -440.89382320
  in kB      -5.92284    -5.52271    -4.53175    -0.84137     0.26058     0.22882
  external pressure =       -5.33 kB  Pullay stress =        0.00 kB
 VOLUME and BASIS-vectors are now :
 -----------------------------------------------------------------------------
  energy-cutoff  :      600.00
  volume of cell :      254.48
      direct lattice vectors                 reciprocal lattice vectors
     3.174599534  0.007907246  0.001493107     0.314797112  0.074200873  0.039187763
    -1.477657195  6.268254859  0.001332947    -0.000412708  0.159429692  0.033173568
    -0.963493036 -2.661593412 12.779432786    -0.000036737 -0.000025299  0.078242696
  length of vectors
     3.174609733  6.440069218 13.089167302     0.325789306  0.162844965  0.078242708

VASP's OUTCAR for polymorph F3, relaxed in r2SCAN+D3(BJ)
  FREE ENERGIE OF THE ION-ELECTRON SYSTEM (eV)
  ---------------------------------------------------
  free  energy   TOTEN  =      -448.62434052 eV
  energy  without entropy=     -448.60808121  energy(sigma->0) =     -448.61621086
 Edisp (eV)   -2.26732
  in kB      -4.48313    -4.21058    -4.07027    -0.00000    -0.00000     0.16205
  external pressure =       -4.25 kB  Pullay stress =        0.00 kB
 VOLUME and BASIS-vectors are now :
 -----------------------------------------------------------------------------
  energy-cutoff  :      600.00
  volume of cell :      254.17
      direct lattice vectors                 reciprocal lattice vectors
     0.000000000 -3.179746103 -0.000000000    -0.081263618 -0.314490518 -0.018619780
    -6.153672290  1.589873052  0.003741962    -0.162527236  0.000000000 -0.037239559
     2.976660931 -0.000000000-12.991251355    -0.000046814  0.000000000 -0.076985605
  length of vectors
     3.179746103  6.355737013 13.327907641     0.325353282  0.166738979  0.076985620

VASP's OUTCAR for polymorph F3, relaxed in r2SCAN+D4
  FREE ENERGIE OF THE ION-ELECTRON SYSTEM (eV)
  ---------------------------------------------------
  free  energy   TOTEN  =      -448.62654349 eV
  energy  without entropy=     -448.61021418  energy(sigma->0) =     -448.61837883
  Edisp (eV):   -2.26603
  in kB      -4.47176    -4.40934    -4.59783     0.00000    -0.00000     0.13331
  external pressure =       -4.49 kB  Pullay stress =        0.00 kB
 VOLUME and BASIS-vectors are now :
 -----------------------------------------------------------------------------
  energy-cutoff  :      600.00
  volume of cell :      254.58
      direct lattice vectors                 reciprocal lattice vectors
     0.000000000 -3.180866201 -0.000000000    -0.081212068 -0.314379775 -0.018602016
    -6.157481074  1.590433101  0.003320667    -0.162424136  0.000000000 -0.037204032
     2.977610196 -0.000000000-12.999552375    -0.000041490  0.000000000 -0.076935229
  length of vectors
     3.180866201  6.359564580 13.336211022     0.325232344  0.166630549  0.076935240

VASP's OUTCAR for polymorph F3, relaxed in r2SCAN+rVV10
  FREE ENERGIE OF THE ION-ELECTRON SYSTEM (eV)
  ---------------------------------------------------
  free  energy   TOTEN  =      -440.92489655 eV
  energy  without entropy=     -440.90859473  energy(sigma->0) =     -440.91674564
  in kB      -4.51651    -4.86386    -4.50194     0.00000    -0.00000     0.12411
  external pressure =       -4.63 kB  Pullay stress =        0.00 kB
 VOLUME and BASIS-vectors are now :
 -----------------------------------------------------------------------------
  energy-cutoff  :      600.00
  volume of cell :      253.40
      direct lattice vectors                 reciprocal lattice vectors
     0.000000000 -3.181050960 -0.000000000    -0.081339579 -0.314361515 -0.018629763
    -6.146781184  1.590525480 -0.001256497    -0.162679157  0.000000000 -0.037259526
     2.968094564 -0.000000000-12.959024733     0.000015773  0.000000000 -0.077162688
  length of vectors
     3.181050960  6.349227655 13.294581880     0.325248147  0.166891523  0.077162690

VASP's OUTCAR for polymorph S23, relaxed in r2SCAN+D3(BJ)
  FREE ENERGIE OF THE ION-ELECTRON SYSTEM (eV)
  ---------------------------------------------------
  free  energy   TOTEN  =      -897.17421052 eV
  energy  without entropy=     -897.17421052  energy(sigma->0) =     -897.17421052
 Edisp (eV)   -4.07319
  in kB      -4.71905    -4.73063    -4.41501    -0.42319    -0.48153     0.05193
  external pressure =       -4.62 kB  Pullay stress =        0.00 kB
 VOLUME and BASIS-vectors are now :
 -----------------------------------------------------------------------------
  energy-cutoff  :      600.00
  volume of cell :      564.00
      direct lattice vectors                 reciprocal lattice vectors
     7.168518985  0.009810882  0.007145974     0.139610729 -0.061603075 -0.027676999
     3.093863336  7.008069732  0.007871791    -0.000188430  0.142783701 -0.007006453
     2.472254807  0.554631024 11.236272974    -0.000088657 -0.000060852  0.089019992
  length of vectors
     7.168529260  7.660619667 11.518397881     0.155087429  0.142955626  0.089020057

VASP's OUTCAR for polymorph S23, relaxed in r2SCAN+D4
  FREE ENERGIE OF THE ION-ELECTRON SYSTEM (eV)
  ---------------------------------------------------
  free  energy   TOTEN  =      -897.30991267 eV
  energy  without entropy=     -897.30991266  energy(sigma->0) =     -897.30991266
  Edisp (eV):   -4.20283
  in kB      -4.64428    -4.53446    -4.18329    -0.54749    -0.34707     0.14845
  external pressure =       -4.45 kB  Pullay stress =        0.00 kB
 VOLUME and BASIS-vectors are now :
 -----------------------------------------------------------------------------
  energy-cutoff  :      600.00
  volume of cell :      564.97
      direct lattice vectors                 reciprocal lattice vectors
     7.171972979  0.013710265  0.010024677     0.139588161 -0.061626383 -0.027692048
     3.099157927  7.014441640  0.011956173    -0.000262907  0.142691215 -0.007060115
     2.478243803  0.560896459 11.243930872    -0.000124172 -0.000096786  0.088969065
  length of vectors
     7.171993090  7.668592721 11.527457596     0.155079061  0.142866011  0.088969204

VASP's OUTCAR for polymorph S23, relaxed in r2SCAN+rVV10
  FREE ENERGIE OF THE ION-ELECTRON SYSTEM (eV)
  ---------------------------------------------------
  free  energy   TOTEN  =      -881.59648526 eV
  energy  without entropy=     -881.59648526  energy(sigma->0) =     -881.59648526
  in kB      -4.25701    -4.15120    -3.79084    -0.37257    -0.13518     0.23311
  external pressure =       -4.07 kB  Pullay stress =        0.00 kB
 VOLUME and BASIS-vectors are now :
 -----------------------------------------------------------------------------
  energy-cutoff  :      600.00
  volume of cell :      561.67
      direct lattice vectors                 reciprocal lattice vectors
     7.160915704 -0.036225068 -0.033118591     0.139201465 -0.062228610 -0.028256295
     3.116382484  6.978501351 -0.016188601     0.000691067  0.142972487 -0.006960403
     2.512334997  0.533229171 11.202410037     0.000412531  0.000022638  0.089172911
  length of vectors
     7.161083914  7.642747082 11.493047948     0.155073743  0.143143483  0.089173868

VASP's OUTCAR for polymorph S48, relaxed in r2SCAN+D3(BJ)
  FREE ENERGIE OF THE ION-ELECTRON SYSTEM (eV)
  ---------------------------------------------------
  free  energy   TOTEN  =      -448.43996834 eV
  energy  without entropy=     -448.43976477  energy(sigma->0) =     -448.43986656
 Edisp (eV)   -2.06576
  in kB      -4.15519    -3.19622    -3.57857    -0.14743     0.19545     0.22374
  external pressure =       -3.64 kB  Pullay stress =        0.00 kB
 VOLUME and BASIS-vectors are now :
 -----------------------------------------------------------------------------
  energy-cutoff  :      600.00
  volume of cell :      277.82
      direct lattice vectors                 reciprocal lattice vectors
     6.099904919 -0.007745894 -0.001965709     0.163842374 -0.075562136  0.004171521
     2.999325707  6.503657754  0.003266055     0.000175765  0.153708834 -0.060264123
     1.086970300  2.743356067  7.000336015     0.000045925 -0.000092932  0.142879574
  length of vectors
     6.099910154  7.161950122  7.596855354     0.180475376  0.165100579  0.142879611

VASP's OUTCAR for polymorph S48, relaxed in r2SCAN+D4
  FREE ENERGIE OF THE ION-ELECTRON SYSTEM (eV)
  ---------------------------------------------------
  free  energy   TOTEN  =      -448.50214453 eV
  energy  without entropy=     -448.50197125  energy(sigma->0) =     -448.50205789
  Edisp (eV):   -2.11878
  in kB      -3.89590    -3.52846    -3.75538    -0.05614     0.23515     0.24965
  external pressure =       -3.73 kB  Pullay stress =        0.00 kB
 VOLUME and BASIS-vectors are now :
 -----------------------------------------------------------------------------
  energy-cutoff  :      600.00
  volume of cell :      279.12
      direct lattice vectors                 reciprocal lattice vectors
     6.102489634 -0.006042041 -0.000669368     0.163793297 -0.075461695  0.004238900
     3.002417538  6.517654264  0.013533897     0.000145347  0.153487810 -0.060357404
     1.089685754  2.759556923  7.020128453     0.000015337 -0.000303100  0.142564301
  length of vectors
     6.102492661  7.175967624  7.621336690     0.180390354  0.164928909  0.142564624

VASP's OUTCAR for polymorph S48, relaxed in r2SCAN+rVV10
  FREE ENERGIE OF THE ION-ELECTRON SYSTEM (eV)
  ---------------------------------------------------
  free  energy   TOTEN  =      -440.65679501 eV
  energy  without entropy=     -440.65660347  energy(sigma->0) =     -440.65669924
  in kB      -4.24716    -3.29777    -3.75348     0.03397     0.15041     0.30862
  external pressure =       -3.77 kB  Pullay stress =        0.00 kB
 VOLUME and BASIS-vectors are now :
 -----------------------------------------------------------------------------
  energy-cutoff  :      600.00
  volume of cell :      277.30
      direct lattice vectors                 reciprocal lattice vectors
     6.096444820  0.053628279 -0.005279373     0.164687847 -0.074344202  0.004436662
     2.948642522  6.529108034 -0.046040470    -0.001402094  0.153361707 -0.061231397
     1.073627107  2.794537532  6.974685263     0.000115402  0.000956080  0.142974810
  length of vectors
     6.096682976  7.164207156  7.590016450     0.180745211  0.165139525  0.142978053

VASP's OUTCAR for polymorph S58, relaxed in r2SCAN+D3(BJ)
  FREE ENERGIE OF THE ION-ELECTRON SYSTEM (eV)
  ---------------------------------------------------
  free  energy   TOTEN  =      -448.43323493 eV
  energy  without entropy=     -448.43323493  energy(sigma->0) =     -448.43323493
 Edisp (eV)   -2.05978
  in kB      -4.32326    -3.32144    -3.79554     0.06451     0.38064     0.20773
  external pressure =       -3.81 kB  Pullay stress =        0.00 kB
 VOLUME and BASIS-vectors are now :
 -----------------------------------------------------------------------------
  energy-cutoff  :      600.00
  volume of cell :      278.67
      direct lattice vectors                 reciprocal lattice vectors
     6.092933563 -0.000233599  0.000861017     0.164121575 -0.066442414  0.003047173
     2.640576169  6.522744586  0.003733796     0.000014414  0.153338437 -0.060399638
     0.988112459  2.762409523  7.013250684    -0.000020157 -0.000073479  0.142619014
  length of vectors
     6.092933628  7.036963363  7.602167965     0.177086903  0.164805317  0.142619034

VASP's OUTCAR for polymorph S58, relaxed in r2SCAN+D4
  FREE ENERGIE OF THE ION-ELECTRON SYSTEM (eV)
  ---------------------------------------------------
  free  energy   TOTEN  =      -448.49522871 eV
  energy  without entropy=     -448.49522871  energy(sigma->0) =     -448.49522871
  Edisp (eV):   -2.11229
  in kB      -5.02249    -4.69066    -4.74374     0.02751     0.07020     0.17312
  external pressure =       -4.82 kB  Pullay stress =        0.00 kB
 VOLUME and BASIS-vectors are now :
 -----------------------------------------------------------------------------
  energy-cutoff  :      600.00
  volume of cell :      280.18
      direct lattice vectors                 reciprocal lattice vectors
     6.096059244 -0.004209705 -0.001496804     0.163995520 -0.066145962  0.003246627
     2.637670518  6.540393307  0.016774530     0.000090784  0.153014846 -0.060611528
     0.984104450  2.785057349  7.032399207     0.000034689 -0.000379068  0.142344250
  length of vectors
     6.096060881  7.052257210  7.627558234     0.176862544  0.164582224  0.142344759

VASP's OUTCAR for polymorph S58, relaxed in r2SCAN+rVV10
  FREE ENERGIE OF THE ION-ELECTRON SYSTEM (eV)
  ---------------------------------------------------
  free  energy   TOTEN  =      -440.64839697 eV
  energy  without entropy=     -440.64787135  energy(sigma->0) =     -440.64813416
  in kB      -4.32266    -4.36736    -4.15258    -0.02396     0.05322    -0.05706
  external pressure =       -4.28 kB  Pullay stress =        0.00 kB
 VOLUME and BASIS-vectors are now :
 -----------------------------------------------------------------------------
  energy-cutoff  :      600.00
  volume of cell :      278.15
      direct lattice vectors                 reciprocal lattice vectors
     6.079715336  0.280289922  0.149335992     0.167029814 -0.058829781  0.006667330
     2.333718241  6.637695732  0.104039427    -0.005619447  0.153562151 -0.059445062
     0.687946184  2.751358824  7.042447054    -0.003458871 -0.001021110  0.142732909
  length of vectors
     6.088004784  7.036765568  7.592055442     0.177212740  0.164762338  0.142778464

VASP's OUTCAR for Ga2O3, relaxed in r2SCAN+D3(BJ)
  FREE ENERGIE OF THE ION-ELECTRON SYSTEM (eV)
  ---------------------------------------------------
  free  energy   TOTEN  =      -103.51953132 eV
  energy  without entropy=     -103.51953132  energy(sigma->0) =     -103.51953132
 Edisp (eV)   -0.93966
  in kB      -6.58028    -6.78067    -6.75065     0.00000     0.00000    -0.11926
  external pressure =       -6.70 kB  Pullay stress =        0.00 kB
 VOLUME and BASIS-vectors are now :
 -----------------------------------------------------------------------------
  energy-cutoff  :      600.00
  volume of cell :      104.75
      direct lattice vectors                 reciprocal lattice vectors
     0.000000000  3.038036487 -0.000000000     0.081744134  0.329159970  0.020075444
    -1.384390495 -0.000000000  5.637026178    -0.000090346  0.000000000  0.177376314
     6.115881823 -1.519018244  0.003115109     0.163488268  0.000000000  0.040150888
  length of vectors
     3.038036487  5.804532812  6.301701088     0.339751987  0.177376337  0.168346391

VASP's OUTCAR for Ga2O3, relaxed in r2SCAN+D4
  FREE ENERGIE OF THE ION-ELECTRON SYSTEM (eV)
  ---------------------------------------------------
  free  energy   TOTEN  =      -103.74196586 eV
  energy  without entropy=     -103.74196586  energy(sigma->0) =     -103.74196586
  Edisp (eV):   -1.16206
  in kB      -8.89941    -8.80955    -9.15940     0.00000     0.00000    -0.27206
  external pressure =       -8.96 kB  Pullay stress =        0.00 kB
 VOLUME and BASIS-vectors are now :
 -----------------------------------------------------------------------------
  energy-cutoff  :      600.00
  volume of cell :      104.76
      direct lattice vectors                 reciprocal lattice vectors
     0.000000000  3.038120956 -0.000000000     0.081745217  0.329150819  0.020069858
    -1.384132710 -0.000000000  5.637619780    -0.000097438  0.000000000  0.177355901
     6.115740887 -1.519060478  0.003359931     0.163490434  0.000000000  0.040139716
  length of vectors
     3.038120956  5.805047815  6.301574614     0.339743052  0.177355927  0.168345831

VASP's OUTCAR for Ga2O3, relaxed in r2SCAN+rVV10
  FREE ENERGIE OF THE ION-ELECTRON SYSTEM (eV)
  ---------------------------------------------------
  free  energy   TOTEN  =       -99.75157836 eV
  energy  without entropy=      -99.75157836  energy(sigma->0) =      -99.75157836
  in kB      -7.47984    -7.28823    -7.21598     0.00000    -0.00000     0.47138
  external pressure =       -7.33 kB  Pullay stress =        0.00 kB
 VOLUME and BASIS-vectors are now :
 -----------------------------------------------------------------------------
  energy-cutoff  :      600.00
  volume of cell :      104.74
      direct lattice vectors                 reciprocal lattice vectors
    -0.000000000  3.038752449  0.000000000     0.081801342  0.329082417  0.020072391
    -1.383761613  0.000000000  5.639266109     0.000090556 -0.000000000  0.177350260
     6.113135108 -1.519376224 -0.003121410     0.163602684 -0.000000000  0.040144783
  length of vectors
     3.038752449  5.806558227  6.299121741     0.339690444  0.177350283  0.168456053

VASP's OUTCAR for PbO (Pbcm), relaxed in r2SCAN+D3(BJ)
  FREE ENERGIE OF THE ION-ELECTRON SYSTEM (eV)
  ---------------------------------------------------
  free  energy   TOTEN  =     -2072.61872310 eV
  energy  without entropy=    -2072.61872310  energy(sigma->0) =    -2072.61872310
 Edisp (eV)   -7.10271
  in kB      -1.50356    -1.79562    -1.68904     0.00000     0.00000     0.00000
  external pressure =       -1.66 kB  Pullay stress =        0.00 kB
 VOLUME and BASIS-vectors are now :
 -----------------------------------------------------------------------------
  energy-cutoff  :      600.00
  volume of cell :     1292.48
      direct lattice vectors                 reciprocal lattice vectors
     5.080350309  0.000000000  0.000000000     0.196836820  0.000000000  0.000000000
     0.000000000  5.641396557  0.000000000     0.000000000  0.177261072  0.000000000
     0.000000000  0.000000000 45.096566673     0.000000000  0.000000000  0.022174637
  length of vectors
     5.080350309  5.641396557 45.096566673     0.196836820  0.177261072  0.022174637

VASP's OUTCAR for PbO (Pbcm), relaxed in r2SCAN+D4
  FREE ENERGIE OF THE ION-ELECTRON SYSTEM (eV)
  ---------------------------------------------------
  free  energy   TOTEN  =     -2071.59908504 eV
  energy  without entropy=    -2071.59908504  energy(sigma->0) =    -2071.59908504
  Edisp (eV):   -6.03060
  in kB      -1.09120    -1.10548    -1.01818     0.00000     0.00000     0.00000
  external pressure =       -1.07 kB  Pullay stress =        0.00 kB
 VOLUME and BASIS-vectors are now :
 -----------------------------------------------------------------------------
  energy-cutoff  :      600.00
  volume of cell :     1303.45
      direct lattice vectors                 reciprocal lattice vectors
     5.115330181  0.000000000  0.000000000     0.195490802  0.000000000  0.000000000
     0.000000000  5.645813940  0.000000000     0.000000000  0.177122380  0.000000000
     0.000000000  0.000000000 45.133071619     0.000000000  0.000000000  0.022156702
  length of vectors
     5.115330181  5.645813940 45.133071619     0.195490802  0.177122380  0.022156702

VASP's OUTCAR for PbO (Pbcm), relaxed in r2SCAN+rVV10
  FREE ENERGIE OF THE ION-ELECTRON SYSTEM (eV)
  ---------------------------------------------------
  free  energy   TOTEN  =     -2043.52157984 eV
  energy  without entropy=    -2043.52157984  energy(sigma->0) =    -2043.52157984
  in kB      -1.10949    -0.58275    -0.54461     0.00000     0.00000     0.00000
  external pressure =       -0.75 kB  Pullay stress =        0.00 kB
 VOLUME and BASIS-vectors are now :
 -----------------------------------------------------------------------------
  energy-cutoff  :      600.00
  volume of cell :     1275.43
      direct lattice vectors                 reciprocal lattice vectors
     5.021183254  0.000000000  0.000000000     0.199156245  0.000000000  0.000000000
     0.000000000  5.636927327  0.000000000     0.000000000  0.177401613  0.000000000
     0.000000000  0.000000000 45.061689245     0.000000000  0.000000000  0.022191800
  length of vectors
     5.021183254  5.636927327 45.061689245     0.199156245  0.177401613  0.022191800

VASP's OUTCAR for Ir4Pb4O13, relaxed in r2SCAN+D3(BJ)
  FREE ENERGIE OF THE ION-ELECTRON SYSTEM (eV)
  ---------------------------------------------------
  free  energy   TOTEN  =      -540.28810306 eV
  energy  without entropy=     -540.26539111  energy(sigma->0) =     -540.27674709
 Edisp (eV)   -2.52150
  in kB      -3.54625    -3.54625    -3.54625     0.00000    -0.00000    -0.00000
  external pressure =       -3.55 kB  Pullay stress =        0.00 kB
 VOLUME and BASIS-vectors are now :
 -----------------------------------------------------------------------------
  energy-cutoff  :      600.00
  volume of cell :      267.87
      direct lattice vectors                 reciprocal lattice vectors
     0.000000000  5.116425077  5.116425077    -0.097724484  0.097724484  0.097724484
     5.116425077  0.000000000  5.116425077     0.097724484 -0.097724484  0.097724484
     5.116425077  5.116425077  0.000000000     0.097724484  0.097724484 -0.097724484
  length of vectors
     7.235717735  7.235717735  7.235717735     0.169263771  0.169263771  0.169263771

VASP's OUTCAR for Ir4Pb4O13, relaxed in r2SCAN+D4
  FREE ENERGIE OF THE ION-ELECTRON SYSTEM (eV)
  ---------------------------------------------------
  free  energy   TOTEN  =      -540.14171629 eV
  energy  without entropy=     -540.11836409  energy(sigma->0) =     -540.13004019
  Edisp (eV):   -2.37047
  in kB      -3.28141    -3.28141    -3.28141    -0.00000    -0.00000     0.00000
  external pressure =       -3.28 kB  Pullay stress =        0.00 kB
 VOLUME and BASIS-vectors are now :
 -----------------------------------------------------------------------------
  energy-cutoff  :      600.00
  volume of cell :      268.38
      direct lattice vectors                 reciprocal lattice vectors
     0.000000000  5.119652287  5.119652287    -0.097662883  0.097662883  0.097662883
     5.119652287  0.000000000  5.119652287     0.097662883 -0.097662883  0.097662883
     5.119652287  5.119652287  0.000000000     0.097662883  0.097662883 -0.097662883
  length of vectors
     7.240281699  7.240281699  7.240281699     0.169157075  0.169157075  0.169157075

VASP's OUTCAR for Ir4Pb4O13, relaxed in r2SCAN+rVV10
  FREE ENERGIE OF THE ION-ELECTRON SYSTEM (eV)
  ---------------------------------------------------
  free  energy   TOTEN  =      -532.31368857 eV
  energy  without entropy=     -532.29190127  energy(sigma->0) =     -532.30279492
  in kB      -2.72179    -2.72179    -2.72179    -0.00000     0.00000     0.00000
  external pressure =       -2.72 kB  Pullay stress =        0.00 kB
 VOLUME and BASIS-vectors are now :
 -----------------------------------------------------------------------------
  energy-cutoff  :      600.00
  volume of cell :      267.55
      direct lattice vectors                 reciprocal lattice vectors
     0.000000000  5.114373245  5.114373245    -0.097763690  0.097763690  0.097763690
     5.114373245 -0.000000000  5.114373245     0.097763690 -0.097763690  0.097763690
     5.114373245  5.114373245 -0.000000000     0.097763690  0.097763690 -0.097763690
  length of vectors
     7.232816005  7.232816005  7.232816005     0.169331678  0.169331678  0.169331678

VASP's OUTCAR for Ir, relaxed in r2SCAN+D3(BJ)
  FREE ENERGIE OF THE ION-ELECTRON SYSTEM (eV)
  ---------------------------------------------------
  free  energy   TOTEN  =       -53.26237111 eV
  energy  without entropy=      -53.25760804  energy(sigma->0) =      -53.25998957
 Edisp (eV)   -0.34825
  in kB     -11.73691   -11.73691   -11.73691     0.00000    -0.00000    -0.00000
  external pressure =      -11.74 kB  Pullay stress =        0.00 kB
 VOLUME and BASIS-vectors are now :
 -----------------------------------------------------------------------------
  energy-cutoff  :      600.00
  volume of cell :       14.05
      direct lattice vectors                 reciprocal lattice vectors
     0.000000000  1.915266787  1.915266787    -0.261060236  0.261060236  0.261060236
     1.915266787  0.000000000  1.915266787     0.261060236 -0.261060236  0.261060236
     1.915266787  1.915266787  0.000000000     0.261060236  0.261060236 -0.261060236
  length of vectors
     2.708596266  2.708596266  2.708596266     0.452169593  0.452169593  0.452169593

VASP's OUTCAR for Ir, relaxed in r2SCAN+D4
  FREE ENERGIE OF THE ION-ELECTRON SYSTEM (eV)
  ---------------------------------------------------
  free  energy   TOTEN  =       -53.21432878 eV
  energy  without entropy=      -53.20954528  energy(sigma->0) =      -53.21193703
  Edisp (eV):   -0.29929
  in kB     -11.91386   -11.91386   -11.91386    -0.00000     0.00000     0.00000
  external pressure =      -11.91 kB  Pullay stress =        0.00 kB
 VOLUME and BASIS-vectors are now :
 -----------------------------------------------------------------------------
  energy-cutoff  :      600.00
  volume of cell :       14.10
      direct lattice vectors                 reciprocal lattice vectors
     0.000000000  1.917407325  1.917407325    -0.260768796  0.260768796  0.260768796
     1.917407325  0.000000000  1.917407325     0.260768796 -0.260768796  0.260768796
     1.917407325  1.917407325  0.000000000     0.260768796  0.260768796 -0.260768796
  length of vectors
     2.711623443  2.711623443  2.711623443     0.451664804  0.451664804  0.451664804

VASP's OUTCAR for Ir, relaxed in r2SCAN+rVV10
  FREE ENERGIE OF THE ION-ELECTRON SYSTEM (eV)
  ---------------------------------------------------
  free  energy   TOTEN  =       -52.62249347 eV
  energy  without entropy=      -52.61770142  energy(sigma->0) =      -52.62009745
  in kB     -11.81763   -11.81763   -11.81763    -0.00000    -0.00000     0.00000
  external pressure =      -11.82 kB  Pullay stress =        0.00 kB
 VOLUME and BASIS-vectors are now :
 -----------------------------------------------------------------------------
  energy-cutoff  :      600.00
  volume of cell :       14.11
      direct lattice vectors                 reciprocal lattice vectors
     0.000000000  1.917814456  1.917814456    -0.260713438  0.260713438  0.260713438
     1.917814456 -0.000000000  1.917814456     0.260713438 -0.260713438  0.260713438
     1.917814456  1.917814456 -0.000000000     0.260713438  0.260713438 -0.260713438
  length of vectors
     2.712199214  2.712199214  2.712199214     0.451568921  0.451568921  0.451568921

VASP's OUTCAR for PbO (form 2), relaxed in r2SCAN+D3(BJ)
  FREE ENERGIE OF THE ION-ELECTRON SYSTEM (eV)
  ---------------------------------------------------
  free  energy   TOTEN  =      -259.02559337 eV
  energy  without entropy=     -259.02559337  energy(sigma->0) =     -259.02559337
 Edisp (eV)   -0.91775
  in kB      -1.39932    -1.72975    -0.57894     0.00000     0.00000     0.00000
  external pressure =       -1.24 kB  Pullay stress =        0.00 kB
 VOLUME and BASIS-vectors are now :
 -----------------------------------------------------------------------------
  energy-cutoff  :      600.00
  volume of cell :      156.02
      direct lattice vectors                 reciprocal lattice vectors
     0.000000000  0.000000000 -4.717716755    -0.000000000 -0.000000000 -0.211966943
     0.000000000 -5.551142505  0.000000000    -0.000000000 -0.180143097 -0.000000000
    -5.957703342  0.000000000  0.000000000    -0.167849915 -0.000000000 -0.000000000
  length of vectors
     4.717716755  5.551142505  5.957703342     0.211966943  0.180143097  0.167849915

VASP's OUTCAR for PbO (form 2), relaxed in r2SCAN+D4
  FREE ENERGIE OF THE ION-ELECTRON SYSTEM (eV)
  ---------------------------------------------------
  free  energy   TOTEN  =      -258.89379553 eV
  energy  without entropy=     -258.89379553  energy(sigma->0) =     -258.89379553
  Edisp (eV):   -0.77803
  in kB      -2.24241    -1.89942     0.07010     0.00000     0.00000     0.00000
  external pressure =       -1.36 kB  Pullay stress =        0.00 kB
 VOLUME and BASIS-vectors are now :
 -----------------------------------------------------------------------------
  energy-cutoff  :      600.00
  volume of cell :      157.52
      direct lattice vectors                 reciprocal lattice vectors
     0.000000000  0.000000000 -4.720408459     0.000000000  0.000000000 -0.211846074
     0.000000000 -5.566802965  0.000000000     0.000000000 -0.179636320  0.000000000
    -5.994304376  0.000000000  0.000000000    -0.166825029  0.000000000  0.000000000
  length of vectors
     4.720408459  5.566802965  5.994304376     0.211846074  0.179636320  0.166825029

VASP's OUTCAR for PbO (form 2), relaxed in r2SCAN+rVV10
  FREE ENERGIE OF THE ION-ELECTRON SYSTEM (eV)
  ---------------------------------------------------
  free  energy   TOTEN  =      -255.41032321 eV
  energy  without entropy=     -255.41032321  energy(sigma->0) =     -255.41032321
  in kB      -1.65168    -1.08490    -0.06960     0.00000     0.00000     0.00000
  external pressure =       -0.94 kB  Pullay stress =        0.00 kB
 VOLUME and BASIS-vectors are now :
 -----------------------------------------------------------------------------
  energy-cutoff  :      600.00
  volume of cell :      154.41
      direct lattice vectors                 reciprocal lattice vectors
     0.000000000  0.000000000  4.713798540     0.000000000  0.000000000  0.212143135
     5.521476199  0.000000000  0.000000000     0.181110986  0.000000000  0.000000000
     0.000000000  5.932672424  0.000000000     0.000000000  0.168558101  0.000000000
  length of vectors
     4.713798540  5.521476199  5.932672424     0.212143135  0.181110986  0.168558101

VASP's OUTCAR for Ga2PbO4, relaxed in r2SCAN+D3(BJ)
  FREE ENERGIE OF THE ION-ELECTRON SYSTEM (eV)
  ---------------------------------------------------
  free  energy   TOTEN  =      -232.85938909 eV
  energy  without entropy=     -232.85938909  energy(sigma->0) =     -232.85938909
 Edisp (eV)   -1.20565
  in kB      -4.91294    -4.91084    -4.86574     0.00000     0.00000     0.00000
  external pressure =       -4.90 kB  Pullay stress =        0.00 kB
 VOLUME and BASIS-vectors are now :
 -----------------------------------------------------------------------------
  energy-cutoff  :      600.00
  volume of cell :      210.03
      direct lattice vectors                 reciprocal lattice vectors
     0.000000000 -0.000000000 -5.227036889     0.000000000  0.106463987 -0.191312979
     0.000000000 -4.696423780 -2.613518444     0.000000000 -0.212927974  0.000000000
    -8.555647990  0.000000000  0.000000000    -0.116881854  0.000000000  0.000000000
  length of vectors
     5.227036889  5.374651150  8.555647990     0.218941171  0.212927974  0.116881854

VASP's OUTCAR for Ga2PbO4, relaxed in r2SCAN+D4
  FREE ENERGIE OF THE ION-ELECTRON SYSTEM (eV)
  ---------------------------------------------------
  free  energy   TOTEN  =      -233.00314478 eV
  energy  without entropy=     -233.00314478  energy(sigma->0) =     -233.00314478
  Edisp (eV):   -1.34873
  in kB      -5.63165    -5.38500    -5.49588     0.00000     0.00000     0.00000
  external pressure =       -5.50 kB  Pullay stress =        0.00 kB
 VOLUME and BASIS-vectors are now :
 -----------------------------------------------------------------------------
  energy-cutoff  :      600.00
  volume of cell :      210.24
      direct lattice vectors                 reciprocal lattice vectors
     0.000000000  0.000000000 -5.230561444     0.000000000  0.106482718 -0.191184065
     0.000000000 -4.695597624 -2.615280722    -0.000000000 -0.212965437 -0.000000000
    -8.560020251  0.000000000  0.000000000    -0.116822154  0.000000000 -0.000000000
  length of vectors
     5.230561444  5.374786536  8.560020251     0.218837648  0.212965437  0.116822154

VASP's OUTCAR for Ga2PbO4, relaxed in r2SCAN+rVV10
  FREE ENERGIE OF THE ION-ELECTRON SYSTEM (eV)
  ---------------------------------------------------
  free  energy   TOTEN  =      -227.17843819 eV
  energy  without entropy=     -227.17843819  energy(sigma->0) =     -227.17843819
  in kB      -3.88616    -3.74737    -3.70263     0.00000     0.00000     0.00000
  external pressure =       -3.78 kB  Pullay stress =        0.00 kB
 VOLUME and BASIS-vectors are now :
 -----------------------------------------------------------------------------
  energy-cutoff  :      600.00
  volume of cell :      209.14
      direct lattice vectors                 reciprocal lattice vectors
     0.000000000 -0.000000000 -5.220326442     0.000000000  0.106595309 -0.191558902
     0.000000000 -4.690637918 -2.610163221     0.000000000 -0.213190619  0.000000000
    -8.540939048  0.000000000  0.000000000    -0.117083144  0.000000000  0.000000000
  length of vectors
     5.220326442  5.367963871  8.540939048     0.219219919  0.213190619  0.117083144
